# Local structure and the atoms' vibrations: Fr3Pd5, polymorph S33

Fr3Pd5 is treated as an alloy, with no charges.

Local structure and the atoms' vibrations of polymorph S33: near contacts, from PET-MAD's harmonic phonons
| Pair | Contacts in the primitive cell | Mean length (Å) | Static variance (Å²) | Thermal σ² at 20 K (Å²) | At 300 K | Range of lengths (Å) | Range of σ² at 300 K |
| --- | --- | --- | --- | --- | --- | --- | --- |
| Pd–Pd | 30 | 2.676 | 0.0011 | 0.0020 | 0.0061 | 2.620 to 2.748 | 0.0045 to 0.0089 |
| Fr–Pd | 32 | 3.549 | 0.0332 | 0.0042 | 0.0353 | 3.250 to 3.935 | 0.0138 to 0.0592 |

The atoms' vibrations in S33, where β is the reduced partition function ratio for a nominal isotope one unit heavier than the element's mean mass
| Element | Kinetic energy at 300 K (meV) | Mean force constant (N/m) | 1000 ln β per mass unit at 300 K | At 600 K |
| --- | --- | --- | --- | --- |
| Pd | 40.17 | 119 | 0.50 | 0.13 |
| Fr | 38.95 | 31 | 0.03 | 0.01 |

Limits and warnings
The motion is harmonic, so the peaks are symmetric. These values have no error bar of their own. In a shaken cell the potential's harmonic forces are 1.02 times r²SCAN+rVV10's, and σ² goes as the inverse square root of that ratio when cold and as its inverse when hot.
For these phonons DFT's structure of S33 was relaxed afresh in PET-MAD, which changed it by 5.3% in volume and up to 0.47 Å in an atom's place. The phonons are those of the result, which can differ from the search's structure too.
With the force constants interpolated between the supercell's own wave vectors, S33 has imaginary modes down to 0.05i THz, which are left out of any sum that meets them. They may be artefacts of that interpolation.
In S33 43% of the rms force at 600 K isn't harmonic, so its values at that temperature and above are rough.
For Fr in S33 45% of the rms force isn't harmonic at 300 K, so that element's motion is rough from there.
No neutron scattering length is tabulated for Fr in pymatgen, so no G(r) is given for neutrons.

Potential
The potential here is PET-MAD (pet-mad-s v1.6.0), an open one that learned r²SCAN and covers these elements. It has no spin–orbit coupling, and no bar covers that. Fr is given a mass of 223.02, and the heat and damage of radioactive decay are left out.

Wall time and hardware
The phonons and the pair distributions, in PET-MAD, for S33 (16 atoms in the cell): 213 s on 60 CPU cores, of which the potential used 32.
